# Excerpts of the magnetic runs: K3TaNbRuO9

The nominal charges in K3TaNbRuO9 are K +1, Ta +5, Nb +5, Ru +5 and O -2.

Starting structure, polymorph F2 (state F2-1), as r²SCAN+rVV10 relaxed it
atoms  volume (Å³ an atom)
60     12.688

Our DFT code, linear response in r²SCAN+U, polymorph F2, in a first state, with U in = Ru 4.0 eV, cell repeated 1×1×1
Crystal: 60 atoms, lattice volume = 761.276 Å³
Ru (atom 52 and its equivalents): n₀ = 5.9011, χ₀ = -0.4376 eV⁻¹, χ = -0.1740 eV⁻¹, U = 3.463 eV
Ru (atom 53 and its equivalents): n₀ = 5.8942, χ₀ = -0.4319 eV⁻¹, χ = -0.1730 eV⁻¹, U = 3.466 eV
Ru (atom 54 and its equivalents): n₀ = 5.8929, χ₀ = -0.4329 eV⁻¹, χ = -0.1731 eV⁻¹, U = 3.466 eV
Ru (atom 55 and its equivalents): n₀ = 5.8992, χ₀ = -0.4364 eV⁻¹, χ = -0.1737 eV⁻¹, U = 3.465 eV

Our DFT code, linear response in r²SCAN+U, polymorph F2, in the lowest state of the search below, with U in = Ru 3.46 eV, cell repeated 1×1×1
Crystal: 60 atoms, lattice volume = 761.276 Å³
Ru (atom 52 and its equivalents): n₀ = 5.9124, χ₀ = -0.4418 eV⁻¹, χ = -0.1749 eV⁻¹, U = 3.455 eV
Ru (atom 53 and its equivalents): n₀ = 5.9057, χ₀ = -0.4360 eV⁻¹, χ = -0.1738 eV⁻¹, U = 3.463 eV
Ru (atom 54 and its equivalents): n₀ = 5.9044, χ₀ = -0.4369 eV⁻¹, χ = -0.1739 eV⁻¹, U = 3.462 eV
Ru (atom 55 and its equivalents): n₀ = 5.9105, χ₀ = -0.4407 eV⁻¹, χ = -0.1747 eV⁻¹, U = 3.457 eV

U by element, polymorph F2. The U used comes from the state before the last search, as the mean over that element's sites, and the last column is how far it moves when recalculated in that search's lowest state
element  U used (eV)  from             change (eV)
Ru       3.46         linear response  0.0

Occupation-matrix control in r²SCAN+U, polymorph F2, Ru with 3 electrons: 12 of 12 starts converged, and the lowest 12 end within 1 meV an ion of each other
above lowest (eV an ion)  gap (eV)  moments (μB)
0.0000                    1.09      O |m| 0.00 to 0.33 Ru |m| 1.48 to 1.53

Our DFT code, U-ramping in r²SCAN+U, polymorph F2 (some columns)
ramp step   1: up U = 0.0000 eV  F+E_penalty+E_count = -120620.33662067 eV  (n_scf = 24, accepted)
ramp step   2: up U = 0.2500 eV  F+E_penalty+E_count = -120619.45643670 eV  (n_scf = 11, accepted)
ramp step   3: up U = 0.5000 eV  F+E_penalty+E_count = -120618.57759723 eV  (n_scf = 11, accepted)
ramp step   4: up U = 1.0000 eV  F+E_penalty+E_count = -120616.82396005 eV  (n_scf = 12, accepted)
ramp step   5: up U = 1.5000 eV  F+E_penalty+E_count = -120615.07577530 eV  (n_scf = 12, accepted)
ramp step   6: up U = 2.2500 eV  F+E_penalty+E_count = -120612.46406796 eV  (n_scf = 13, accepted)
ramp step   7: up U = 3.0000 eV  F+E_penalty+E_count = -120609.86585163 eV  (n_scf = 13, accepted)
ramp step   8: up U = 3.4600 eV  F+E_penalty+E_count = -120608.27952136 eV  (n_scf = 12, accepted)

The routes to the ground state at that U, polymorph F2. Each is named for its start, which the run is free to leave. The fillings tried have the nominal charge's count of electrons, or one within an electron of it. Where none of them beat the state that the search began with, an element's lowest filling is that state's
route                          E (eV)         gap (eV)  moments (μB)
lowest of all                  -120608.59513  1.851     O |m| 0.00 to 0.25 Ru +1.45,-1.50,-1.50,+1.46
each element's lowest filling  -120608.27951  1.094     O |m| 0.00 to 0.32 Ru +1.48,+1.53,+1.53,+1.49
Our code's search              -120608.59513  1.851     O |m| 0.00 to 0.25 Ru +1.45,-1.50,-1.50,+1.46
U-ramping                      -120608.27952  1.092     O |m| 0.00 to 0.32 Ru +1.48,+1.53,+1.53,+1.49

The state that goes on, after relaxation of the cell and atoms in r²SCAN+U+D4, polymorph F2
state      atoms  volume (Å³ an atom)  space group  E (eV)         gap (eV)  moments (μB)
filling 1  60     12.746               P1           -120612.35102  1.038     O |m| 0.00 to 0.32 Ru +1.48,+1.54,+1.54,+1.48

The primitive cell to which the supercells and wavevectors below refer, and its spins, polymorph F2
a =   6.9125  -0.0127  -0.0057  (Å; length 6.913)
b =   0.1303   9.7343   0.0076  (Å; length 9.735)
c =   2.3832   1.5690  11.3648  (Å; length 11.717)
element  fractional position   moment (μB)
Ru       0.8307 0.6303 0.6315  +1.48
Ru       0.2362 0.3544 0.3679  +1.54
Ru       0.4971 0.9619 0.6326  +1.54
Ru       0.9062 0.6876 0.3698  +1.48

Collinear spin orders in r²SCAN+U, polymorph F2: the lowest 14 of 30, each against parallel spins in its own supercell (rows of the matrix on the primitive cell)
supercell    spins     above parallel (meV a primitive cell)  gap (eV)
100/020/001  udduduud  -332.705                               1.86
100/011/002  udduduud  -329.853                               1.86
101/010/002  uududdud  -316.077                               1.85
100/010/001  uddu      -314.079                               1.83
200/010/001  uududdud  -310.321                               1.75
110/020/001  uududdud  -292.268                               1.75
100/010/001  uudd      -283.981                               1.78
110/020/001  udddduuu  -269.620                               1.71
100/011/002  uudddduu  -267.509                               1.64
100/020/001  uudddduu  -265.021                               1.65
101/011/002  udddduuu  -263.971                               1.60
200/010/001  udddduuu  -248.978                               1.65
101/010/002  udddduuu  -242.936                               1.55
101/010/002  uudddduu  -210.507                               1.61

The order that is called the lowest from here on, polymorph F2
udduduud in 100/020/001

Heisenberg fit, E = −Σ J s·s′ over pairs of unit spins within 9.5 Å, polymorph F2: 30 orders, rms energy 212.247 meV, rms miss of an order that is left out 3.555 meV
pair   distance (Å)  pairs a cell  J (meV)         error (meV)
Ru–Ru  2.98–2.98     1             -14.163         0.654
Ru–Ru  3.94–3.95     2             -53.531         0.312
Ru–Ru  4.81–4.82     2             -18.989         0.314
Ru–Ru  5.13–5.13     1             -10.828         0.597
Ru–Ru  5.66–5.69     2             -4.913          0.308
Ru–Ru  6.40–6.43     3             0.016           0.257
Ru–Ru  6.90–6.93     6             -0.050          0.125
Ru–Ru  7.44–7.44     2             -0.035          0.333
Ru–Ru  7.61–7.64     3             -0.102          0.279
Ru–Ru  7.93–7.93     2             -0.501          0.271
Ru–Ru  8.28–8.28     1             not determined
Ru–Ru  8.63–8.64     2             not determined
Ru–Ru  8.84–8.87     3             not determined

Our DFT code, HSE06, polymorph F2, the lowest order, run in supercell 100/020/001
Crystal: 120 atoms, lattice volume = 1529.568 Å³
Magnetization: 0.0000 μB (492.0000 up, 492.0000 down)
Absolute magnetization: 23.6704 μB (∫|ρ↑−ρ↓|, with the PAW one-centre terms)
E sigma→0 (E₀):  -240782.850345 eV

Our DFT code, HSE06, polymorph F2, a rival (uddu in 100/010/001), run in supercell 100/020/001
Crystal: 120 atoms, lattice volume = 1529.568 Å³
Magnetization: 0.0000 μB (492.0000 up, 492.0000 down)
Absolute magnetization: 23.7122 μB (∫|ρ↑−ρ↓|, with the PAW one-centre terms)
E sigma→0 (E₀):  -240782.818457 eV

That rival above the lowest order, polymorph F2. It is the closest among the orders that fit one supercell with the lowest, kept their moments before the hybrid and differ from it in the fitted pairs' alignments. The hybrid's difference is rounded to a hundredth of a meV
functional  meV a primitive cell
r²SCAN+U    18.626
HSE06       15.940
other orders that lie below that rival in r²SCAN+U and weren't run in HSE06: 2, the nearest within 2.852 meV of the lowest

Classical Monte Carlo on the fitted couplings, without anisotropy, polymorph F2. Those that aren't determined keep the damped fit's own values. The order parameter m is the root of the spins' share in their strongest wavevector, and the other columns are the largest cell's. χ is from the net moment's mean square with nothing subtracted, so in a cell with a net moment it grows with the cell
T (K)  m, 384 spins  m, 1440 spins  m, 4480 spins  C (k_B a spin)  χ (μB/T a spin)  net moment / saturation  wavevector
19.5   0.850         0.856          0.867          0.97            0.000516         0.002                    0 0.5 0
24.1   0.811         0.819          0.823          1.05            0.000549         0.002                    0 0.5 0
31.9   0.777         0.763          0.755          1.04            0.000592         0.003                    0 0.5 0
42.4   0.630         0.566          0.675          1.09            0.000514         0.003                    0 0.5 0
52.4   0.535         0.535          0.560          1.24            0.000597         0.003                    0 0.5 0
69.5   0.465         0.327          0.216          1.32            0.00061          0.004                    0 0.5 0.125
86     0.342         0.204          0.131          1.10            0.000554         0.004                    0 0.5 0.125
114    0.257         0.150          0.096          0.90            0.000622         0.005                    0 0.5 0.125
150    0.227         0.131          0.081          0.78            0.000641         0.006                    0 0.4 0.125

Peaks in that Monte Carlo, polymorph F2
spins  peak of m's variance (K)  maximum of smoothed C (K)  its height (k_B a spin)
384    41.99                     60.4                       1.20
1440   47.15                     64.8                       1.23
4480   62.61                     64.8                       1.32
peak of m's variance for 8 sets of couplings drawn from the fit's errors, each cooled through half as many temperatures, 384 spins (K): 55.52, 31.41, 48.63, 48.75, 41.68, 56.23, 40.58, 23.69
their standard deviation (K): 11.41
m at the lowest temperature (2 K), from the smallest cell to the largest: 0.985, 0.985, 0.986
the largest cell's strongest wavevector at the 36 temperatures below the peak: 0 0.5 0 at 36
its highest m there: 0.986

The lowest order after its own relaxation in r²SCAN+U+D4, polymorph F2. A supercell has its own k-mesh, so this energy doesn't compare with the primitive cell's
state         atoms  volume (Å³ an atom)  space group  E (eV)         gap (eV)  moments (μB)
lowest order  120    12.716               P1           -241225.44838  1.836     O |m| 0.00 to 0.25 Ru +1.46,-1.50,-1.50,+1.47,-1.46,+1.50,+1.50,-1.47



Our DFT code, the lowest of the runs with spin–orbit coupling, polymorph F2. Fully relativistic potentials give this energy a zero of its own.
  R²SCAN+U gives a shell that isn't half full too little orbital moment, in an f shell by several times, so its orbital and total
  moments here are unreliable
Magnetization: |M| = 0.0000 μB,  M = (+0.0000, +0.0000, +0.0000) μB
E sigma→0 (E₀):  -240917.101982 eV
--- Hubbard shell moments (per corrected site; Tr N in electrons; μ in μ_B) ---
  shell 0 (Ru): Tr N=5.9279  μ_S=(-0.7769, +1.7237, +0.4161)  μ_L=(+0.0039, -0.0085, -0.0020)  μ=(-0.7730, +1.7152, +0.4141)
  shell 1 (Ru): Tr N=5.9122  μ_S=(+0.7904, -1.7543, -0.4267)  μ_L=(-0.0033, +0.0082, +0.0021)  μ=(+0.7872, -1.7461, -0.4246)
  shell 2 (Ru): Tr N=5.9104  μ_S=(+0.7905, -1.7544, -0.4266)  μ_L=(-0.0039, +0.0102, +0.0024)  μ=(+0.7866, -1.7442, -0.4242)
  shell 3 (Ru): Tr N=5.9266  μ_S=(-0.7778, +1.7257, +0.4165)  μ_L=(+0.0033, -0.0088, -0.0024)  μ=(-0.7746, +1.7169, +0.4141)
  shell 4 (Ru): Tr N=5.9279  μ_S=(+0.7769, -1.7237, -0.4161)  μ_L=(-0.0039, +0.0085, +0.0020)  μ=(+0.7730, -1.7152, -0.4141)
  (the other shells' lines are left out)



Our DFT code, high-frequency dielectric tensor by linear response in HSE06, polymorph F2, and the hybrid's share of exact exchange
  5.009   -0.410   -0.041
 -0.410    5.368   -0.096
 -0.041   -0.096    5.302
3 / trace = 3 / 15.679 = 0.191
Our DFT code warned that the k-mesh looks too coarse for this response.

On the structure relaxed in r2SCAN+EpsX+D4, polymorph F2 (120 atoms, P1, 12.515 Å³ an atom). The gaps are between the points of a coarse k-mesh, and so are upper limits
method and order                E (eV)         gap (eV)  net moment (μB)  moments (μB)
r2SCAN+EpsX+D4, lowest order    -241182.01929  3.031     0.0              O |m| 0.00 to 0.32 Ru +1.42,-1.47,-1.47,+1.43,-1.42,+1.47,+1.47,-1.43
r2SCAN+EpsX+D4, parallel spins  -241181.26948  2.271     24.0             O |m| 0.00 to 0.35 Ru +1.45,+1.50,+1.50,+1.46,+1.45,+1.50,+1.50,+1.46
HSE06+D4, lowest order          -240801.58673  2.353     0.0              O |m| 0.00 to 0.32 Ru +1.38,-1.43,-1.43,+1.39,-1.38,+1.43,+1.43,-1.39

The lowest order's own cell after that relaxation, and its moments over 0.3 μB, polymorph F2
a =  -6.8736   0.0073   0.0060  (Å; length 6.874)
b =  -2.3703  -1.5540 -11.2886  (Å; length 11.639)
c =  -0.2740 -19.3513  -0.0026  (Å; length 19.353)
element  fractional position   moment (μB)
O        0.0183 0.3652 0.2613  +0.32
O        0.2461 0.6348 0.0800  +0.32
Ru       0.1707 0.3686 0.1840  +1.42
Ru       0.7662 0.6324 0.3213  -1.47
Ru       0.5011 0.3670 0.0207  -1.47
Ru       0.0922 0.6302 0.1569  +1.43
O        0.0183 0.3652 0.7613  -0.32
O        0.2461 0.6348 0.5800  -0.32
Ru       0.1707 0.3686 0.6840  -1.42
Ru       0.7662 0.6324 0.8213  +1.47
Ru       0.5011 0.3670 0.5207  +1.47
Ru       0.0922 0.6302 0.6569  -1.43

Starting structure, polymorph F3 (state F3-1), as r²SCAN+rVV10 relaxed it
atoms  volume (Å³ an atom)
30     13.293

Our DFT code, linear response in r²SCAN+U, polymorph F3, in a first state, with U in = Ru 4.0 eV, cell repeated 2×1×1
Crystal: 60 atoms, lattice volume = 797.572 Å³
Ru (atom 26 and its equivalents): n₀ = 5.8790, χ₀ = -0.4069 eV⁻¹, χ = -0.1689 eV⁻¹, U = 3.463 eV

Our DFT code, linear response in r²SCAN+U, polymorph F3, in the lowest state of the search below, with U in = Ru 3.46 eV, cell repeated 2×1×1
Crystal: 60 atoms, lattice volume = 797.572 Å³
Ru (atom 26 and its equivalents): n₀ = 5.8921, χ₀ = -0.4126 eV⁻¹, χ = -0.1700 eV⁻¹, U = 3.457 eV
Ru (atom 27 and its equivalents): n₀ = 5.8921, χ₀ = -0.4126 eV⁻¹, χ = -0.1701 eV⁻¹, U = 3.457 eV

U by element, polymorph F3. The U used comes from the state before the last search, as the mean over that element's sites, and the last column is how far it moves when recalculated in that search's lowest state
element  U used (eV)  from             change (eV)
Ru       3.46         linear response  0.0

Occupation-matrix control in r²SCAN+U, polymorph F3, Ru with 3 electrons: 12 of 12 starts converged, and the lowest 12 end within 1 meV an ion of each other
above lowest (eV an ion)  gap (eV)  moments (μB)
0.0000                    1.43      O |m| 0.01 to 0.11 Ru +1.62,+1.62

Our DFT code, U-ramping in r²SCAN+U, polymorph F3 (some columns)
ramp step   1: up U = 0.0000 eV  F+E_penalty+E_count = -60310.18967447 eV  (n_scf = 21, accepted)
ramp step   2: up U = 0.2500 eV  F+E_penalty+E_count = -60309.75171848 eV  (n_scf = 10, accepted)
ramp step   3: up U = 0.5000 eV  F+E_penalty+E_count = -60309.31460769 eV  (n_scf = 10, accepted)
ramp step   4: up U = 1.0000 eV  F+E_penalty+E_count = -60308.44296164 eV  (n_scf = 11, accepted)
ramp step   5: up U = 1.5000 eV  F+E_penalty+E_count = -60307.57484687 eV  (n_scf = 11, accepted)
ramp step   6: up U = 2.2500 eV  F+E_penalty+E_count = -60306.27966738 eV  (n_scf = 12, accepted)
ramp step   7: up U = 3.0000 eV  F+E_penalty+E_count = -60304.99361127 eV  (n_scf = 12, accepted)
ramp step   8: up U = 3.4600 eV  F+E_penalty+E_count = -60304.20982050 eV  (n_scf = 12, accepted)

The routes to the ground state at that U, polymorph F3. Each is named for its start, which the run is free to leave. The fillings tried have the nominal charge's count of electrons, or one within an electron of it. Where none of them beat the state that the search began with, an element's lowest filling is that state's
route                          E (eV)        gap (eV)  moments (μB)
lowest of all                  -60304.2213   1.664     O |m| 0.01 to 0.11 Ru -1.61,+1.61
each element's lowest filling  -60304.20982  1.431     O |m| 0.01 to 0.11 Ru +1.62,+1.62
Our code's search              -60304.2213   1.664     O |m| 0.01 to 0.11 Ru -1.61,+1.61
U-ramping                      -60304.20982  1.431     O |m| 0.01 to 0.11 Ru +1.62,+1.62

The state that goes on, after relaxation of the cell and atoms in r²SCAN+U+D4, polymorph F3
state      atoms  volume (Å³ an atom)  space group  E (eV)        gap (eV)  moments (μB)
filling 1  30     13.389               P6_3mc       -60306.16323  1.419     O |m| 0.01 to 0.11 Ru +1.62,+1.62

The primitive cell to which the supercells and wavevectors below refer, and its spins, polymorph F3
a =   2.8689  -4.9691   0.0015  (Å; length 5.738)
b =  -2.8688  -4.9691   0.0009  (Å; length 5.738)
c =  -0.0017   0.0034 -14.0884  (Å; length 14.088)
element  fractional position   moment (μB)
Ru       0.3340 0.3326 0.3492  +1.62
Ru       0.6666 0.6665 0.8492  +1.62

Collinear spin orders in r²SCAN+U, polymorph F3: the lowest 10 of 10, each against parallel spins in its own supercell (rows of the matrix on the primitive cell)
supercell    spins   above parallel (meV a primitive cell)  gap (eV)
100/020/001  uddu    -39.819                                1.61
101/012/003  uuuddd  -39.485                                1.79
100/011/002  uudd    -38.912                                1.65
101/012/003  uuuudd  -38.851                                1.69
100/020/001  uudd    -38.019                                1.70
100/030/001  ududdu  -28.591                                1.59
101/012/003  uuudud  -21.999                                1.61
100/010/001  ud      -5.743                                 1.65
100/010/003  uuudud  -3.827                                 1.49
100/010/002  uuud    -2.880                                 1.49

The order that is called the lowest from here on, polymorph F3
uddu in 100/020/001

Heisenberg fit, E = −Σ J s·s′ over pairs of unit spins within 9.18 Å, polymorph F3: 10 orders, rms energy 29.952 meV, rms miss of an order that is left out 0.116 meV
pair   distance (Å)  pairs a cell  J (meV)  error (meV)
Ru–Ru  5.74–5.74     6             -4.519   0.009
Ru–Ru  7.78–7.79     6             -0.480   0.007

Our DFT code, HSE06, polymorph F3, the lowest order, run in supercell 100/020/001
Crystal: 60 atoms, lattice volume = 803.363 Å³
Magnetization: 0.0000 μB (246.0000 up, 246.0000 down)
Absolute magnetization: 12.4314 μB (∫|ρ↑−ρ↓|, with the PAW one-centre terms)
E sigma→0 (E₀):  -120391.853693 eV

Our DFT code, HSE06, polymorph F3, a rival (uudd in 100/020/001), run in supercell 100/020/001
Crystal: 60 atoms, lattice volume = 803.363 Å³
Magnetization: 0.0000 μB (246.0000 up, 246.0000 down)
Absolute magnetization: 12.4600 μB (∫|ρ↑−ρ↓|, with the PAW one-centre terms)
E sigma→0 (E₀):  -120391.848410 eV




The lowest order after its own relaxation in r²SCAN+U+D4, polymorph F3. A supercell has its own k-mesh, so this energy doesn't compare with the primitive cell's
state         atoms  volume (Å³ an atom)  space group  E (eV)         gap (eV)  moments (μB)
lowest order  60     13.375               P6_3mc       -120612.42303  1.61      O |m| 0.01 to 0.11 Ru +1.61,-1.61,-1.61,+1.61



Our DFT code, the lowest of the runs with spin–orbit coupling, polymorph F3. Fully relativistic potentials give this energy a zero of its own.
  R²SCAN+U gives a shell that isn't half full too little orbital moment, in an f shell by several times, so its orbital and total
  moments here are unreliable
Magnetization: |M| = 0.0000 μB,  M = (-0.0000, -0.0000, -0.0000) μB
E sigma→0 (E₀):  -120458.431511 eV
--- Hubbard shell moments (per corrected site; Tr N in electrons; μ in μ_B) ---
  shell 0 (Ru): Tr N=5.8962  μ_S=(+1.8549, +0.9888, +0.0009)  μ_L=(-0.0105, -0.0056, +0.0000)  μ=(+1.8444, +0.9833, +0.0009)
  shell 1 (Ru): Tr N=5.8962  μ_S=(-1.8549, -0.9889, -0.0008)  μ_L=(+0.0105, +0.0056, +0.0000)  μ=(-1.8444, -0.9833, -0.0008)
  shell 2 (Ru): Tr N=5.8962  μ_S=(-1.8549, -0.9888, -0.0009)  μ_L=(+0.0105, +0.0056, -0.0000)  μ=(-1.8444, -0.9833, -0.0009)
  shell 3 (Ru): Tr N=5.8962  μ_S=(+1.8549, +0.9889, +0.0008)  μ_L=(-0.0105, -0.0056, -0.0000)  μ=(+1.8444, +0.9833, +0.0008)



Our DFT code, high-frequency dielectric tensor by linear response in HSE06, polymorph F3, and the hybrid's share of exact exchange
  4.370   -0.001   -0.000
 -0.001    4.369    0.002
 -0.000    0.002    4.857
3 / trace = 3 / 13.596 = 0.221
Our DFT code warned that the k-mesh looks too coarse for this response.

On the structure relaxed in r2SCAN+EpsX+D4, polymorph F3 (60 atoms, P6_3mc, 13.133 Å³ an atom). The gaps are between the points of a coarse k-mesh, and so are upper limits
method and order                E (eV)         gap (eV)  net moment (μB)  moments (μB)
r2SCAN+EpsX+D4, lowest order    -120585.44976  3.312     0.0              O |m| 0.01 to 0.13 Ru +1.60,-1.60,-1.60,+1.60
r2SCAN+EpsX+D4, parallel spins  -120585.37909  3.041     12.0             O |m| 0.01 to 0.13 Ru +1.61,+1.61,+1.61,+1.61
HSE06+D4, lowest order          -120400.58509  2.357     0.0              O |m| 0.01 to 0.14 Ru +1.54,-1.54,-1.54,+1.54

The lowest order's own cell after that relaxation, and its moments over 0.3 μB, polymorph F3
a =   2.8541  -4.9436   0.0001  (Å; length 5.708)
b =  -8.5473  -4.9350  -0.0000  (Å; length 9.870)
c =  -0.0001   0.0002 -13.9863  (Å; length 13.986)
element  fractional position   moment (μB)
Ru       0.5000 0.1675 0.3496  +1.60
Ru       0.9998 0.3321 0.8496  -1.60
Ru       0.0000 0.6675 0.3496  -1.60
Ru       0.4998 0.8321 0.8496  +1.60
